# Searches of neighbouring compositions: Cs3K4Hg9Au2Cl27

DFT here is VASP in r²SCAN+rVV10. “The potential” is a learned interatomic potential.

CsKHg3AuCl9, as DFT relaxed it:
P1; a 6.951, b 8.106, c 15.888, α 90.0, β 89.2, γ 77.4
Cs 0.065 0.341 0.489
Cs 0.636 0.851 0.581
K 0.890 0.012 0.982
K 0.332 0.528 0.090
Hg 0.920 0.289 0.202
Hg 0.467 0.061 0.257
Hg 0.524 0.587 0.348
Hg 0.099 0.028 0.727
Hg 0.506 0.286 0.786
Hg 0.522 0.728 0.865
Au 0.012 0.815 0.278
Au 0.989 0.523 0.817
Cl 0.988 0.349 0.062
Cl 0.573 0.143 0.125
Cl 0.237 0.395 0.277
Cl 0.091 0.948 0.584
Cl 0.400 0.246 0.650
Cl 0.758 0.956 0.788
Cl 0.135 0.919 0.159
Cl 0.620 0.648 0.211
Cl 0.891 0.724 0.400
Cl 0.873 0.386 0.709
Cl 0.402 0.673 0.733
Cl 0.113 0.658 0.923
Cl 0.222 0.089 0.861
Cl 0.583 0.781 0.005
Cl 0.597 0.351 0.922
Cl 0.786 0.223 0.332
Cl 0.482 0.514 0.488
Cl 0.368 0.967 0.387
Cs has 8 or 9 Cl at 3.39–3.99 Å; K has 8 Cl at 3.09–3.36 Å; Hg has 2 or 3 Cl at 2.32–2.73 Å; Au has 2 Cl at 2.29 Å.

The relaxation of CsKHg3AuCl9 on the coarser k-mesh, printed by the script:
step   energy/eV  volume/Å³  force/(eV/Å)  pressure/GPa  cycles
   1  -598.00848    880.712        0.2774         0.692       8
   2  -598.00411    863.187        0.2839         0.991      12
   3   -598.0779    879.348        0.0638         0.118      15
   4  -598.08121    872.776        0.0438          0.06      15
   5  -598.08348    873.362        0.0212         0.098      14

VASP's OSZICAR for CsKHg3AuCl9, on the final 4×3×2 k-mesh:
       N       E                     dE             d eps       ncg     rms          rms(c)
DAV:   1    -0.598068401302E+03   -0.59807E+03   -0.61658E+00  7624   0.135E+01    0.573E+00
DAV:   2    -0.598088545579E+03   -0.20144E-01   -0.50479E-01  9712   0.399E+00    0.405E+00
DAV:   3    -0.598090377076E+03   -0.18315E-02   -0.71903E-02  9640   0.155E+00    0.117E+00
DAV:   4    -0.598091885054E+03   -0.15080E-02   -0.11742E-02  9976   0.569E-01    0.389E-01
DAV:   5    -0.598091677486E+03    0.20757E-03   -0.18129E-03 10224   0.260E-01    0.198E-01
DAV:   6    -0.598091710157E+03   -0.32671E-04   -0.46325E-04  9288   0.106E-01    0.630E-02
DAV:   7    -0.598091716832E+03   -0.66746E-05   -0.39868E-05  5272   0.467E-02
   1 F= -.59809172E+03 E0= -.59809172E+03  d E =-.297250E-38

CsK2Hg4AuCl12, as DFT relaxed it:
P1; a 7.916, b 8.723, c 9.553, α 66.8, β 77.4, γ 73.1
Cs 0.510 0.535 0.471
K 0.716 0.690 0.917
K 0.332 0.273 0.075
Hg 0.885 0.079 0.327
Hg 0.052 0.639 0.257
Hg 0.160 0.928 0.678
Hg 0.983 0.383 0.717
Au 0.882 0.982 0.047
Cl 0.341 0.617 0.113
Cl 0.189 0.305 0.514
Cl 0.582 0.195 0.328
Cl 0.684 0.379 0.846
Cl 0.855 0.706 0.468
Cl 0.466 0.838 0.664
Cl 0.616 0.902 0.126
Cl 0.851 0.026 0.678
Cl 0.140 0.557 0.789
Cl 0.143 0.070 0.946
Cl 0.191 0.961 0.342
Cl 0.917 0.439 0.194
Cs has 10 Cl at 3.46–3.81 Å; K has 7 or 8 Cl at 3.07–3.34 Å; Hg has 2 to 4 Cl at 2.31–2.89 Å; Au has 2 Cl at 2.28–2.30 Å.

The relaxation of CsK2Hg4AuCl12 on the coarser k-mesh, printed by the script:
step   energy/eV  volume/Å³  force/(eV/Å)  pressure/GPa  cycles
   1  -760.16804   1152.492        0.2859         0.758       9
   2  -760.14308    1175.69        0.2804          0.42      11
   3  -760.26082   1151.915        0.1063         0.049      16
   4  -760.26126   1152.919        0.0756        -0.032      17
   5  -760.27109   1152.209        0.0258         0.076      14

VASP's OSZICAR for CsK2Hg4AuCl12, on the final 3×3×2 k-mesh:
       N       E                     dE             d eps       ncg     rms          rms(c)
DAV:   1    -0.760292570469E+03   -0.76029E+03   -0.81388E+00  7600   0.166E+01    0.872E+00
DAV:   2    -0.760268566300E+03    0.24004E-01   -0.59799E-01  9528   0.496E+00    0.473E+00
DAV:   3    -0.760275004881E+03   -0.64386E-02   -0.19640E-01  9728   0.279E+00    0.138E+00
DAV:   4    -0.760273724158E+03    0.12807E-02   -0.36856E-02  9424   0.167E+00    0.973E-01
DAV:   5    -0.760274316869E+03   -0.59271E-03   -0.94277E-03  8416   0.291E-01    0.305E-01
DAV:   6    -0.760274130610E+03    0.18626E-03   -0.19943E-03  9216   0.454E-01    0.180E-01
DAV:   7    -0.760274166168E+03   -0.35557E-04   -0.82084E-04  7816   0.118E-01    0.114E-01
DAV:   8    -0.760274124219E+03    0.41948E-04   -0.14182E-04  6744   0.808E-02    0.288E-02
DAV:   9    -0.760274122792E+03    0.14270E-05   -0.22805E-05  4048   0.296E-02
   1 F= -.76027412E+03 E0= -.76027412E+03  d E =-.276675E-19

CsHg5Cl11, as DFT relaxed it:
C2/m; a 11.667, b 14.023, c 6.621, α 90.0, β 119.3, γ 90.0
Cs 2a 0.000 0.000 0.000
Hg 8j 0.814 0.170 0.314
Hg 2b 0.500 0.000 0.000
Cl 8j 0.296 0.876 0.073
Cl 8j 0.577 0.276 0.302
Cl 2c 0.000 0.000 0.500
Cl 4i 0.350 0.000 0.607
Cs has 10 Cl at 3.31–3.68 Å; Hg has 2 Cl at 2.32–2.34 Å.

The relaxation of CsHg5Cl11 on the coarser k-mesh, printed by the script:
step   energy/eV  volume/Å³  force/(eV/Å)  pressure/GPa  cycles
   1   -350.2536    508.112        0.0267        -0.804       9
   2  -350.30164    498.015        0.0269        -0.596      14
   3  -350.35655    479.498        0.0213        -0.127      12
   4  -350.36242    470.452        0.0197         0.154      11
   5  -350.36303     472.34        0.0167         0.092      15

VASP's OSZICAR for CsHg5Cl11, on the final 4×3×3 k-mesh:
       N       E                     dE             d eps       ncg     rms          rms(c)
DAV:   1    -0.350377241822E+03   -0.35038E+03   -0.38131E+00  4160   0.126E+01    0.360E+00
DAV:   2    -0.350361797383E+03    0.15444E-01   -0.20543E-01  5040   0.360E+00    0.233E+00
DAV:   3    -0.350364546947E+03   -0.27496E-02   -0.44054E-02  4620   0.132E+00    0.719E-01
DAV:   4    -0.350364335805E+03    0.21114E-03   -0.61899E-03  4808   0.741E-01    0.432E-01
DAV:   5    -0.350364483471E+03   -0.14767E-03   -0.12057E-03  4348   0.132E-01    0.120E-01
DAV:   6    -0.350364434302E+03    0.49169E-04   -0.24243E-04  4832   0.163E-01    0.475E-02
DAV:   7    -0.350364441935E+03   -0.76329E-05   -0.50431E-05  4044   0.288E-02    0.346E-02
DAV:   8    -0.350364445543E+03   -0.36081E-05   -0.26452E-06  2128   0.129E-02
   1 F= -.35036445E+03 E0= -.35036445E+03  d E =-.185705-107

KAuCl4, as DFT relaxed it:
P21/c; a 8.545, b 6.296, c 12.075, α 90.0, β 96.2, γ 90.0
K 4e 0.791 0.950 0.818
Au 2d 0.500 0.500 0.000
Au 2c 0.000 0.500 0.000
Cl 4e 0.673 0.759 0.072
Cl 4e 0.508 0.341 0.172
Cl 4e 0.133 0.703 0.451
Cl 4e 0.900 0.051 0.317
K has 9 Cl at 3.13–3.54 Å; Au has 4 Cl at 2.30 Å.

The relaxation of KAuCl4 on the coarser k-mesh, printed by the script:
step   energy/eV  volume/Å³  force/(eV/Å)  pressure/GPa  cycles
   1  -349.63116    691.393        0.0943        -0.944       9
   2  -349.69676    677.654        0.0969        -0.715      13
   3  -349.76707    656.895        0.0377        -0.269      12
   4  -349.77637    642.999        0.0336          0.08      12
   5  -349.77783    645.847        0.0137         0.078      12

VASP's OSZICAR for KAuCl4, on the final 4×3×2 k-mesh:
       N       E                     dE             d eps       ncg     rms          rms(c)
DAV:   1    -0.349921991350E+03   -0.34992E+03   -0.58974E+00  5248   0.248E+01    0.153E+01
DAV:   2    -0.349768148104E+03    0.15384E+00   -0.52752E-01  5680   0.953E+00    0.630E+00
DAV:   3    -0.349780387028E+03   -0.12239E-01   -0.24828E-01  6120   0.249E+00    0.162E+00
DAV:   4    -0.349778387034E+03    0.20000E-02   -0.34127E-02  6024   0.238E+00    0.993E-01
DAV:   5    -0.349778125292E+03    0.26174E-03   -0.80431E-03  5896   0.115E+00    0.229E-01
DAV:   6    -0.349778046434E+03    0.78858E-04   -0.14380E-03  5936   0.220E-01    0.127E-01
DAV:   7    -0.349777922248E+03    0.12419E-03   -0.55670E-04  6064   0.262E-01    0.434E-02
DAV:   8    -0.349777932415E+03   -0.10167E-04   -0.19099E-04  4976   0.584E-02    0.310E-02
DAV:   9    -0.349777930126E+03    0.22889E-05   -0.81128E-06  2776   0.234E-02
   1 F= -.34977793E+03 E0= -.34977793E+03  d E =-.120268E-12

The lowest states of the two searches for Cs2K2Hg5AuCl15, in the potential:
group  atoms  Å³/atom  meV/atom
P1        50    29.43       0.0
P1        50    29.57       1.0
P1        50    29.16       1.2
P1        50    29.40       1.2
P1        50    29.63       1.2
P1        50    29.40       1.5
P1        50    29.29       1.5
P1        50    29.29       1.5
P1        50    29.36       2.4
P1        50    29.14       2.4
P1        50    29.19       2.7
P1        50    29.25       2.9

The lowest of them:
P1; a 11.442, b 12.038, c 12.287, α 97.9, β 93.7, γ 117.4
Cs 0.016 0.832 0.822
Cs 0.127 0.541 0.413
Cs 0.460 0.656 0.190
Cs 0.244 0.242 0.995
K 0.569 0.336 0.801
K 0.355 0.930 0.624
K 0.640 0.073 0.408
K 0.951 0.135 0.219
Hg 0.915 0.837 0.425
Hg 0.223 0.965 0.239
Hg 0.697 0.383 0.181
Hg 0.975 0.442 0.970
Hg 0.500 0.018 0.021
Hg 0.797 0.106 0.810
Hg 0.291 0.580 0.788
Hg 0.620 0.783 0.644
Hg 0.109 0.215 0.607
Hg 0.390 0.311 0.417
Au 0.101 0.697 0.119
Au 0.664 0.580 0.549
Cl 0.034 0.769 0.534
Cl 0.943 0.646 0.233
Cl 0.780 0.886 0.316
Cl 0.071 0.968 0.100
Cl 0.857 0.944 0.637
Cl 0.677 0.616 0.737
Cl 0.806 0.314 0.300
Cl 0.723 0.241 0.980
Cl 0.591 0.457 0.065
Cl 0.876 0.521 0.852
Cl 0.648 0.551 0.361
Cl 0.516 0.250 0.525
Cl 0.623 0.967 0.144
Cl 0.530 0.846 0.805
Cl 0.370 0.043 0.882
Cl 0.665 0.136 0.675
Cl 0.441 0.161 0.195
Cl 0.332 0.883 0.350
Cl 0.414 0.525 0.905
Cl 0.318 0.441 0.590
Cl 0.170 0.657 0.693
Cl 0.473 0.764 0.481
Cl 0.263 0.746 0.007
Cl 0.089 0.405 0.117
Cl 0.228 0.137 0.710
Cl 0.143 0.072 0.402
Cl 0.954 0.235 0.485
Cl 0.277 0.362 0.284
Cl 0.050 0.321 0.804
Cl 0.896 0.041 0.942
Cs has 10 Cl at 3.41–4.09 Å; K has 8 or 9 Cl at 3.13–3.83 Å; Hg has 2 to 4 Cl at 2.31–2.75 Å; Au has 2 Cl at 2.27–2.28 Å.

The lowest states of the two searches for CsK2Hg4AuCl12, in the potential:
group  atoms  Å³/atom  meV/atom
P1        40    28.81       0.0
P1        20    28.81       0.0
P-1       40    28.80       1.4
P-1       40    28.80       1.4
P-1       40    28.86       1.6
P1        60    28.83       1.7
P1        60    28.83       1.7
P1        60    28.78       4.2
P1        40    28.94       4.5
P-1       40    28.93       4.5
P2        40    29.62       6.2
P1        40    29.17       6.2

The lowest of them:
P1; a 7.855, b 8.736, c 17.711, α 93.9, β 95.5, γ 106.8
Cs 0.508 0.226 0.766
Cs 0.509 0.726 0.266
K 0.712 0.853 0.540
K 0.336 0.691 0.964
K 0.711 0.352 0.040
K 0.337 0.191 0.464
Hg 0.884 0.755 0.835
Hg 0.051 0.237 0.870
Hg 0.162 0.733 0.661
Hg 0.986 0.257 0.641
Hg 0.884 0.255 0.335
Hg 0.051 0.737 0.370
Hg 0.162 0.233 0.161
Hg 0.986 0.757 0.141
Au 0.881 0.995 0.977
Au 0.881 0.495 0.477
Cl 0.339 0.326 0.941
Cl 0.186 0.438 0.742
Cl 0.582 0.641 0.834
Cl 0.683 0.198 0.582
Cl 0.858 0.060 0.768
Cl 0.467 0.830 0.668
Cl 0.616 0.034 0.937
Cl 0.854 0.641 0.659
Cl 0.140 0.052 0.605
Cl 0.142 0.457 0.527
Cl 0.189 0.862 0.829
Cl 0.915 0.461 0.904
Cl 0.340 0.826 0.441
Cl 0.187 0.938 0.242
Cl 0.583 0.140 0.335
Cl 0.683 0.698 0.082
Cl 0.859 0.560 0.268
Cl 0.467 0.330 0.169
Cl 0.616 0.535 0.437
Cl 0.854 0.141 0.159
Cl 0.140 0.552 0.105
Cl 0.142 0.957 0.027
Cl 0.189 0.362 0.329
Cl 0.916 0.961 0.404
Cs has 10 Cl at 3.46–3.80 Å; K has 7 or 8 Cl at 3.08–3.36 Å; Hg has 2 to 4 Cl at 2.29–2.88 Å; Au has 2 Cl at 2.27–2.28 Å.

The lowest states of the two searches for Cs2K3Hg6AuCl18, in the potential:
group  atoms  Å³/atom  meV/atom
P1        60    28.44       0.0
P1        60    28.32       0.1
P1        60    28.43       0.3
P1        60    28.38       0.5
P1        60    28.21       1.3
P1        60    28.22       1.4
P1        60    28.11       2.2
P1        60    28.23       2.3
P1        60    28.32       2.4
P1        60    28.28       3.7
P1        60    28.25       3.9
P1        60    28.47       4.1

The lowest of them:
P1; a 10.065, b 12.674, c 14.917, α 102.8, β 94.2, γ 111.1
Cs 0.202 0.633 0.179
Cs 0.753 0.828 0.671
Cs 0.805 0.364 0.822
Cs 0.840 0.274 0.179
K 0.918 0.854 0.343
K 0.125 0.152 0.660
K 0.251 0.186 0.341
K 0.134 0.707 0.811
K 0.451 0.487 0.660
K 0.562 0.519 0.333
Hg 0.021 0.862 0.050
Hg 0.159 0.825 0.549
Hg 0.537 0.857 0.451
Hg 0.588 0.817 0.965
Hg 0.374 0.203 0.041
Hg 0.494 0.162 0.538
Hg 0.875 0.181 0.457
Hg 0.977 0.139 0.944
Hg 0.730 0.568 0.051
Hg 0.818 0.502 0.539
Hg 0.196 0.502 0.460
Hg 0.290 0.450 0.944
Au 0.533 0.996 0.869
Au 0.407 0.952 0.170
Cl 0.811 0.808 0.126
Cl 0.196 0.730 0.404
Cl 0.492 0.946 0.595
Cl 0.563 0.763 0.303
Cl 0.192 0.919 0.223
Cl 0.449 0.808 0.779
Cl 0.210 0.943 0.967
Cl 0.132 0.909 0.700
Cl 0.202 0.027 0.481
Cl 0.355 0.700 0.986
Cl 0.472 0.637 0.514
Cl 0.807 0.859 0.904
Cl 0.049 0.124 0.092
Cl 0.552 0.077 0.395
Cl 0.824 0.280 0.598
Cl 0.915 0.097 0.308
Cl 0.474 0.243 0.196
Cl 0.884 0.116 0.790
Cl 0.622 0.185 0.960
Cl 0.465 0.250 0.689
Cl 0.536 0.368 0.475
Cl 0.620 0.988 0.116
Cl 0.838 0.986 0.518
Cl 0.271 0.201 0.895
Cl 0.416 0.474 0.094
Cl 0.883 0.404 0.400
Cl 0.134 0.601 0.603
Cl 0.213 0.421 0.299
Cl 0.812 0.548 0.196
Cl 0.195 0.429 0.789
Cl 0.988 0.637 0.984
Cl 0.798 0.575 0.701
Cl 0.847 0.689 0.477
Cl 0.030 0.372 0.008
Cl 0.175 0.316 0.523
Cl 0.599 0.531 0.902
Cs has 9 Cl at 3.26–3.81 Å; K has 7 or 8 Cl at 3.08–3.64 Å; Hg has 2 to 5 Cl at 2.32–2.92 Å; Au has 2 Cl at 2.28–2.29 Å.

The lowest states of the two searches for CsKHg3AuCl9, in the potential:
group  atoms  Å³/atom  meV/atom
P1        30    29.36       0.0
P21       30    29.88       1.7
P1        30    29.52       4.9
P1        15    29.49       5.5
P1        30    29.53       6.1
P-1       30    29.22       6.8
Pm        15    29.71       6.9
P1        30    28.78       7.8
P1        30    28.84       8.4
P1        30    29.32       8.8
P1        15    29.12       9.2
P1        15    29.55       9.7

The lowest of them:
P1; a 7.082, b 8.078, c 15.710, α 90.1, β 90.8, γ 101.5
Cs 0.076 0.663 0.512
Cs 0.637 0.143 0.420
K 0.888 0.989 0.017
K 0.329 0.474 0.911
Hg 0.922 0.711 0.796
Hg 0.461 0.932 0.744
Hg 0.532 0.412 0.652
Hg 0.090 0.969 0.272
Hg 0.519 0.721 0.215
Hg 0.502 0.266 0.134
Au 0.010 0.186 0.720
Au 0.994 0.479 0.185
Cl 0.984 0.651 0.937
Cl 0.570 0.855 0.875
Cl 0.235 0.609 0.723
Cl 0.090 0.052 0.415
Cl 0.406 0.756 0.351
Cl 0.760 0.043 0.212
Cl 0.133 0.079 0.838
Cl 0.616 0.353 0.789
Cl 0.890 0.283 0.599
Cl 0.880 0.618 0.294
Cl 0.406 0.327 0.268
Cl 0.112 0.342 0.077
Cl 0.221 0.912 0.140
Cl 0.578 0.218 0.996
Cl 0.599 0.650 0.079
Cl 0.785 0.774 0.667
Cl 0.481 0.482 0.512
Cl 0.376 0.032 0.613
Cs has 8 Cl at 3.38–3.79 Å; K has 8 Cl at 3.10–3.40 Å; Hg has 2 or 3 Cl at 2.29–2.79 Å; Au has 2 Cl at 2.28–2.29 Å.

The lowest states of the two searches for Cs2K3Hg6Au2Cl19, in the potential:
group  atoms  Å³/atom  meV/atom
P1        64    29.74       0.0
P1        64    29.51       0.1
P1        64    29.50       0.7
P1        64    29.48       0.8
P1        32    28.50       1.2
P1        32    28.54       1.3
P1        64    28.58       1.4
P1        64    29.10       1.7
P1        64    29.48       1.8
P1        32    28.54       1.8
P1        64    28.53       2.7
P1        64    29.36       3.0

The lowest of them:
P1; a 9.477, b 13.844, c 15.553, α 74.6, β 82.5, γ 75.9
Cs 0.224 0.700 0.709
Cs 0.647 0.865 0.753
Cs 0.245 0.438 0.338
Cs 0.657 0.684 0.261
K 0.469 0.301 0.810
K 0.135 0.094 0.756
K 0.186 0.814 0.091
K 0.736 0.044 0.323
K 0.277 0.103 0.192
K 0.828 0.516 0.825
Hg 0.717 0.396 0.140
Hg 0.418 0.901 0.489
Hg 0.041 0.259 0.966
Hg 0.605 0.478 0.559
Hg 0.446 0.144 0.552
Hg 0.832 0.681 0.517
Hg 0.944 0.028 0.539
Hg 0.124 0.834 0.345
Hg 0.819 0.324 0.404
Hg 0.462 0.987 0.970
Hg 0.797 0.063 0.038
Hg 0.159 0.529 0.022
Au 0.204 0.358 0.600
Au 0.500 0.340 0.044
Au 0.480 0.600 0.989
Au 0.878 0.782 0.985
Cl 0.508 0.635 0.837
Cl 0.934 0.709 0.867
Cl 0.052 0.308 0.810
Cl 0.533 0.489 0.418
Cl 0.996 0.114 0.390
Cl 0.843 0.800 0.369
Cl 0.693 0.974 0.527
Cl 0.132 0.841 0.498
Cl 0.105 0.244 0.560
Cl 0.330 0.174 0.979
Cl 0.610 0.103 0.143
Cl 0.085 0.604 0.141
Cl 0.272 0.691 0.291
Cl 0.721 0.239 0.539
Cl 0.923 0.413 0.275
Cl 0.029 0.048 0.963
Cl 0.336 0.907 0.887
Cl 0.207 0.470 0.894
Cl 0.835 0.850 0.106
Cl 0.470 0.572 0.140
Cl 0.974 0.229 0.118
Cl 0.337 0.937 0.628
Cl 0.695 0.423 0.699
Cl 0.893 0.682 0.660
Cl 0.692 0.322 0.940
Cl 0.677 0.047 0.889
Cl 0.300 0.343 0.144
Cl 0.460 0.917 0.335
Cl 0.403 0.163 0.405
Cl 0.542 0.696 0.550
Cl 0.626 0.296 0.271
Cl 0.433 0.898 0.126
Cl 0.840 0.500 0.028
Cl 0.306 0.467 0.646
Cl 0.464 0.131 0.702
Cl 0.890 0.518 0.466
Cl 0.954 0.969 0.694
Cl 0.041 0.974 0.216
Cs has 9 or 10 Cl at 3.36–4.06 Å; K has 7 or 8 Cl at 3.02–3.56 Å; Hg has 2 to 4 Cl at 2.30–2.77 Å; Au has 2 Cl at 2.26–2.29 Å.

The lowest states of the two searches for Cs2K2Hg6AuCl17, in the potential:
group  atoms  Å³/atom  meV/atom
P1        56    30.13       0.0
P1        28    29.21       1.1
P1        56    30.26       1.2
P1        56    30.32       2.0
P1        56    30.31       2.2
P1        56    29.63       2.8
P1        56    29.47       6.7
P1        56    29.46       7.0
P1        56    29.45       7.3
P1        56    29.50       9.3
P1        56    29.43       9.3
P1        56    29.31       9.3

The lowest of them:
P1; a 10.709, b 11.579, c 15.279, α 87.6, β 77.3, γ 66.1
Cs 0.375 0.828 0.251
Cs 0.591 0.288 0.752
Cs 0.871 0.344 0.262
Cs 0.096 0.771 0.741
K 0.419 0.321 0.184
K 0.548 0.796 0.819
K 0.840 0.898 0.253
K 0.127 0.218 0.750
Hg 0.271 0.110 0.038
Hg 0.697 0.007 0.966
Hg 0.188 0.788 0.004
Hg 0.983 0.058 0.502
Hg 0.574 0.179 0.467
Hg 0.391 0.936 0.537
Hg 0.777 0.655 0.037
Hg 0.191 0.462 0.966
Hg 0.780 0.329 0.999
Hg 0.483 0.558 0.501
Hg 0.084 0.674 0.448
Hg 0.882 0.442 0.555
Au 0.700 0.796 0.545
Au 0.265 0.319 0.458
Cl 0.607 0.667 0.622
Cl 0.480 0.145 0.614
Cl 0.308 0.935 0.692
Cl 0.657 0.181 0.312
Cl 0.034 0.051 0.347
Cl 0.806 0.917 0.467
Cl 0.348 0.658 0.881
Cl 0.258 0.030 0.903
Cl 0.714 0.961 0.814
Cl 0.102 0.932 0.126
Cl 0.710 0.087 0.100
Cl 0.253 0.155 0.190
Cl 0.932 0.065 0.656
Cl 0.235 0.810 0.497
Cl 0.485 0.971 0.390
Cl 0.433 0.245 0.974
Cl 0.534 0.871 0.029
Cl 0.160 0.198 0.537
Cl 0.015 0.623 0.594
Cl 0.846 0.407 0.708
Cl 0.121 0.709 0.296
Cl 0.597 0.613 0.372
Cl 0.358 0.448 0.382
Cl 0.866 0.184 0.877
Cl 0.781 0.566 0.902
Cl 0.192 0.435 0.816
Cl 0.620 0.459 0.122
Cl 0.187 0.551 0.101
Cl 0.776 0.681 0.188
Cl 0.369 0.502 0.631
Cl 0.732 0.306 0.507
Cl 0.950 0.493 0.409
Cl 0.957 0.778 0.967
Cl 0.011 0.338 0.036
Cs has 9 Cl at 3.33–3.82 Å; K has 7 Cl at 3.09–3.68 Å; Hg has 2 or 3 Cl at 2.30–2.80 Å; Au has 2 Cl at 2.27–2.28 Å.
